# Phonons of S1 in DFT: Ba5Mg4Br18

Calculated with VASP (r²SCAN+rVV10) and phonopy.

## The displacements

| Run | Atom | Displacement (Å) | Energy above the undisplaced cell (meV) | Restoring force over displacement (eV/Å²) | Electronic steps |
| --- | --- | --- | --- | --- | --- |
| 1 | Mg 1 | 0.0130 −0.0152 −0.0000 | 0.91 | 4.648 | 10 |
| 2 | Mg 1 | 0.0131 0.0151 0.0000 | 0.77 | 3.743 | 11 |
| 3 | Mg 1 | 0.0036 0.0042 0.0192 | 1.20 | 6.015 | 12 |
| 4 | Mg 3 | 0.0130 −0.0152 −0.0000 | 0.94 | 4.322 | 11 |
| 5 | Mg 3 | 0.0131 0.0151 0.0000 | 0.72 | 3.997 | 10 |
| 6 | Mg 3 | 0.0036 0.0042 0.0192 | 1.25 | 5.879 | 12 |
| 7 | Mg 5 | 0.0130 −0.0152 −0.0000 | 0.95 | 4.469 | 12 |
| 8 | Mg 5 | 0.0131 0.0151 0.0000 | 0.65 | 3.156 | 10 |
| 9 | Mg 5 | 0.0036 0.0042 0.0192 | 0.96 | 4.937 | 10 |
| 10 | Mg 7 | 0.0130 −0.0152 −0.0000 | 0.58 | 3.282 | 11 |
| 11 | Mg 7 | 0.0131 0.0151 0.0000 | 1.33 | 6.202 | 10 |
| 12 | Mg 7 | 0.0036 0.0042 0.0192 | 0.93 | 4.912 | 10 |
| 13 | Br 9 | 0.0130 −0.0152 −0.0000 | 0.99 | 3.797 | 12 |
| 14 | Br 9 | 0.0131 0.0151 0.0000 | 0.81 | 3.437 | 12 |
| 15 | Br 9 | 0.0036 0.0042 0.0192 | 0.52 | 1.844 | 11 |
| 16 | Br 11 | 0.0130 −0.0152 −0.0000 | 0.66 | 3.129 | 12 |
| 17 | Br 11 | 0.0131 0.0151 0.0000 | 0.27 | 1.900 | 10 |
| 18 | Br 11 | 0.0036 0.0042 0.0192 | 0.97 | 5.014 | 10 |
| 19 | Br 13 | 0.0130 −0.0152 −0.0000 | 0.47 | 2.012 | 10 |
| 20 | Br 13 | 0.0131 0.0151 0.0000 | 0.73 | 4.366 | 10 |
| 21 | Br 13 | 0.0036 0.0042 0.0192 | 1.01 | 5.102 | 10 |
| 22 | Br 15 | 0.0130 −0.0152 −0.0000 | 0.65 | 3.697 | 10 |
| 23 | Br 15 | 0.0131 0.0151 0.0000 | 0.32 | 2.999 | 10 |
| 24 | Br 15 | 0.0036 0.0042 0.0192 | 0.27 | 3.164 | 10 |
| 25 | Br 17 | 0.0130 −0.0152 −0.0000 | 0.65 | 3.611 | 10 |
| 26 | Br 17 | 0.0131 0.0151 0.0000 | 0.59 | 1.740 | 10 |
| 27 | Br 17 | 0.0036 0.0042 0.0192 | 0.94 | 4.512 | 10 |
| 28 | Br 19 | 0.0130 −0.0152 −0.0000 | 0.60 | 3.139 | 12 |
| 29 | Br 19 | 0.0131 0.0151 0.0000 | 0.71 | 3.434 | 10 |
| 30 | Br 19 | 0.0036 0.0042 0.0192 | 0.53 | 2.759 | 10 |
| 31 | Br 21 | 0.0130 −0.0152 −0.0000 | 0.76 | 3.181 | 10 |
| 32 | Br 21 | 0.0131 0.0151 0.0000 | 0.83 | 4.103 | 12 |
| 33 | Br 21 | 0.0036 0.0042 0.0192 | 0.61 | 2.970 | 10 |
| 34 | Br 23 | 0.0130 −0.0152 −0.0000 | 0.34 | 2.948 | 10 |
| 35 | Br 23 | 0.0131 0.0151 0.0000 | 0.63 | 2.539 | 10 |
| 36 | Br 23 | 0.0036 0.0042 0.0192 | 0.39 | 3.272 | 11 |
| 37 | Br 25 | 0.0130 −0.0152 −0.0000 | 0.83 | 3.575 | 10 |
| 38 | Br 25 | 0.0131 0.0151 0.0000 | 0.97 | 3.467 | 10 |
| 39 | Br 25 | 0.0036 0.0042 0.0192 | 0.91 | 3.014 | 10 |
| 40 | Br 27 | 0.0130 −0.0152 −0.0000 | 0.19 | 2.183 | 11 |
| 41 | Br 27 | 0.0131 0.0151 0.0000 | 1.11 | 5.671 | 10 |
| 42 | Br 27 | 0.0036 0.0042 0.0192 | 0.56 | 3.915 | 10 |
| 43 | Br 29 | 0.0130 −0.0152 −0.0000 | 0.79 | 2.576 | 10 |
| 44 | Br 29 | 0.0131 0.0151 0.0000 | 0.61 | 3.700 | 10 |
| 45 | Br 29 | 0.0036 0.0042 0.0192 | 0.12 | 2.499 | 10 |
| 46 | Br 31 | 0.0130 −0.0152 −0.0000 | 0.77 | 4.125 | 10 |
| 47 | Br 31 | 0.0131 0.0151 0.0000 | 0.52 | 1.997 | 11 |
| 48 | Br 31 | 0.0036 0.0042 0.0192 | 0.69 | 3.590 | 10 |
| 49 | Br 33 | 0.0130 −0.0152 −0.0000 | 0.31 | 2.834 | 11 |
| 50 | Br 33 | 0.0131 0.0151 0.0000 | 0.71 | 2.972 | 10 |
| 51 | Br 33 | 0.0036 0.0042 0.0192 | 0.79 | 2.613 | 10 |
| 52 | Br 35 | 0.0130 −0.0152 −0.0000 | 1.05 | 5.525 | 11 |
| 53 | Br 35 | 0.0131 0.0151 0.0000 | 0.53 | 2.214 | 12 |
| 54 | Br 35 | 0.0036 0.0042 0.0192 | 0.85 | 3.720 | 10 |
| 55 | Br 37 | 0.0130 −0.0152 −0.0000 | 0.30 | 1.953 | 10 |
| 56 | Br 37 | 0.0131 0.0151 0.0000 | 0.83 | 3.875 | 10 |
| 57 | Br 37 | 0.0036 0.0042 0.0192 | 0.80 | 4.211 | 12 |
| 58 | Br 39 | 0.0130 −0.0152 −0.0000 | 0.41 | 1.579 | 10 |
| 59 | Br 39 | 0.0131 0.0151 0.0000 | 0.78 | 4.000 | 12 |
| 60 | Br 39 | 0.0036 0.0042 0.0192 | 0.88 | 4.317 | 10 |
| 61 | Br 41 | 0.0130 −0.0152 −0.0000 | 0.71 | 3.415 | 10 |
| 62 | Br 41 | 0.0131 0.0151 0.0000 | 0.56 | 3.241 | 11 |
| 63 | Br 41 | 0.0036 0.0042 0.0192 | 0.69 | 4.474 | 10 |
| 64 | Br 43 | 0.0130 −0.0152 −0.0000 | 0.69 | 3.862 | 10 |
| 65 | Br 43 | 0.0131 0.0151 0.0000 | 0.25 | 2.679 | 12 |
| 66 | Br 43 | 0.0036 0.0042 0.0192 | 0.64 | 2.292 | 10 |
| 67 | Ba 45 | 0.0130 −0.0152 −0.0000 | 0.83 | 3.824 | 10 |
| 68 | Ba 45 | 0.0131 0.0151 0.0000 | 0.59 | 3.689 | 10 |
| 69 | Ba 45 | 0.0036 0.0042 0.0192 | 1.00 | 4.560 | 12 |
| 70 | Ba 47 | 0.0130 −0.0152 −0.0000 | 0.72 | 3.277 | 10 |
| 71 | Ba 47 | 0.0131 0.0151 0.0000 | 0.68 | 3.957 | 10 |
| 72 | Ba 47 | 0.0036 0.0042 0.0192 | 0.61 | 2.674 | 10 |
| 73 | Ba 49 | 0.0130 −0.0152 −0.0000 | 0.72 | 4.069 | 10 |
| 74 | Ba 49 | 0.0131 0.0151 0.0000 | 0.95 | 4.392 | 10 |
| 75 | Ba 49 | 0.0036 0.0042 0.0192 | 0.86 | 3.559 | 11 |
| 76 | Ba 51 | 0.0130 −0.0152 −0.0000 | 0.89 | 4.475 | 10 |
| 77 | Ba 51 | 0.0131 0.0151 0.0000 | 0.96 | 4.175 | 10 |
| 78 | Ba 51 | 0.0036 0.0042 0.0192 | 0.90 | 3.892 | 10 |
| 79 | Ba 53 | 0.0130 −0.0152 −0.0000 | 0.98 | 3.819 | 10 |
| 80 | Ba 53 | 0.0131 0.0151 0.0000 | 0.57 | 3.118 | 10 |
| 81 | Ba 53 | 0.0036 0.0042 0.0192 | 0.94 | 4.014 | 11 |
| 82 | Mg 1 | −0.0130 0.0152 0.0000 | 0.94 | 4.643 | 11 |
| 83 | Mg 1 | −0.0131 −0.0151 −0.0000 | 0.73 | 3.777 | 10 |
| 84 | Mg 1 | −0.0036 −0.0042 −0.0192 | 1.19 | 5.945 | 10 |
| 85 | Mg 3 | −0.0130 0.0152 0.0000 | 0.78 | 4.253 | 10 |
| 86 | Mg 3 | −0.0131 −0.0151 −0.0000 | 0.87 | 3.965 | 10 |
| 87 | Mg 3 | −0.0036 −0.0042 −0.0192 | 1.10 | 5.853 | 10 |
| 88 | Mg 5 | −0.0130 0.0152 0.0000 | 0.84 | 4.453 | 10 |
| 89 | Mg 5 | −0.0131 −0.0151 −0.0000 | 0.59 | 3.040 | 10 |
| 90 | Mg 5 | −0.0036 −0.0042 −0.0192 | 1.05 | 5.086 | 11 |
| 91 | Mg 7 | −0.0130 0.0152 0.0000 | 0.73 | 3.282 | 11 |
| 92 | Mg 7 | −0.0131 −0.0151 −0.0000 | 1.17 | 6.293 | 10 |
| 93 | Mg 7 | −0.0036 −0.0042 −0.0192 | 1.04 | 4.927 | 10 |
| 94 | Br 9 | −0.0130 0.0152 0.0000 | 0.50 | 3.667 | 10 |
| 95 | Br 9 | −0.0131 −0.0151 −0.0000 | 0.61 | 3.616 | 11 |
| 96 | Br 9 | −0.0036 −0.0042 −0.0192 | 0.22 | 1.845 | 10 |
| 97 | Br 11 | −0.0130 0.0152 0.0000 | 0.60 | 3.181 | 10 |
| 98 | Br 11 | −0.0131 −0.0151 −0.0000 | 0.50 | 1.907 | 10 |
| 99 | Br 11 | −0.0036 −0.0042 −0.0192 | 1.11 | 5.343 | 10 |
| 100 | Br 13 | −0.0130 0.0152 0.0000 | 0.34 | 2.011 | 10 |
| 101 | Br 13 | −0.0131 −0.0151 −0.0000 | 1.03 | 4.426 | 10 |
| 102 | Br 13 | −0.0036 −0.0042 −0.0192 | 1.01 | 4.944 | 11 |
| 103 | Br 15 | −0.0130 0.0152 0.0000 | 0.79 | 3.507 | 10 |
| 104 | Br 15 | −0.0131 −0.0151 −0.0000 | 0.88 | 2.992 | 10 |
| 105 | Br 15 | −0.0036 −0.0042 −0.0192 | 0.99 | 3.157 | 10 |
| 106 | Br 17 | −0.0130 0.0152 0.0000 | 0.76 | 3.457 | 11 |
| 107 | Br 17 | −0.0131 −0.0151 −0.0000 | 0.11 | 1.748 | 11 |
| 108 | Br 17 | −0.0036 −0.0042 −0.0192 | 0.84 | 4.313 | 11 |
| 109 | Br 19 | −0.0130 0.0152 0.0000 | 0.70 | 3.314 | 11 |
| 110 | Br 19 | −0.0131 −0.0151 −0.0000 | 0.65 | 3.364 | 10 |
| 111 | Br 19 | −0.0036 −0.0042 −0.0192 | 0.58 | 2.752 | 12 |
| 112 | Br 21 | −0.0130 0.0152 0.0000 | 0.51 | 3.179 | 11 |
| 113 | Br 21 | −0.0131 −0.0151 −0.0000 | 0.85 | 4.346 | 10 |
| 114 | Br 21 | −0.0036 −0.0042 −0.0192 | 0.61 | 3.099 | 10 |
| 115 | Br 23 | −0.0130 0.0152 0.0000 | 0.81 | 2.799 | 11 |
| 116 | Br 23 | −0.0131 −0.0151 −0.0000 | 0.39 | 2.553 | 10 |
| 117 | Br 23 | −0.0036 −0.0042 −0.0192 | 0.92 | 3.288 | 10 |
| 118 | Br 25 | −0.0130 0.0152 0.0000 | 0.64 | 3.773 | 10 |
| 119 | Br 25 | −0.0131 −0.0151 −0.0000 | 0.42 | 3.451 | 10 |
| 120 | Br 25 | −0.0036 −0.0042 −0.0192 | 0.30 | 3.017 | 11 |
| 121 | Br 27 | −0.0130 0.0152 0.0000 | 0.68 | 2.175 | 10 |
| 122 | Br 27 | −0.0131 −0.0151 −0.0000 | 1.10 | 5.363 | 10 |
| 123 | Br 27 | −0.0036 −0.0042 −0.0192 | 1.03 | 4.031 | 10 |
| 124 | Br 29 | −0.0130 0.0152 0.0000 | 0.24 | 2.572 | 11 |
| 125 | Br 29 | −0.0131 −0.0151 −0.0000 | 0.84 | 3.504 | 10 |
| 126 | Br 29 | −0.0036 −0.0042 −0.0192 | 0.88 | 2.504 | 12 |
| 127 | Br 31 | −0.0130 0.0152 0.0000 | 0.87 | 4.060 | 10 |
| 128 | Br 31 | −0.0131 −0.0151 −0.0000 | 0.28 | 1.988 | 11 |
| 129 | Br 31 | −0.0036 −0.0042 −0.0192 | 0.69 | 3.280 | 10 |
| 130 | Br 33 | −0.0130 0.0152 0.0000 | 0.82 | 2.814 | 10 |
| 131 | Br 33 | −0.0131 −0.0151 −0.0000 | 0.51 | 3.122 | 10 |
| 132 | Br 33 | −0.0036 −0.0042 −0.0192 | 0.25 | 2.551 | 10 |
| 133 | Br 35 | −0.0130 0.0152 0.0000 | 1.18 | 5.601 | 11 |
| 134 | Br 35 | −0.0131 −0.0151 −0.0000 | 0.36 | 2.206 | 10 |
| 135 | Br 35 | −0.0036 −0.0042 −0.0192 | 0.69 | 3.977 | 10 |
| 136 | Br 37 | −0.0130 0.0152 0.0000 | 0.48 | 1.966 | 11 |
| 137 | Br 37 | −0.0131 −0.0151 −0.0000 | 0.73 | 3.931 | 10 |
| 138 | Br 37 | −0.0036 −0.0042 −0.0192 | 0.94 | 4.483 | 11 |
| 139 | Br 39 | −0.0130 0.0152 0.0000 | 0.23 | 1.581 | 11 |
| 140 | Br 39 | −0.0131 −0.0151 −0.0000 | 0.81 | 3.929 | 10 |
| 141 | Br 39 | −0.0036 −0.0042 −0.0192 | 0.81 | 4.082 | 10 |
| 142 | Br 41 | −0.0130 0.0152 0.0000 | 0.66 | 3.430 | 11 |
| 143 | Br 41 | −0.0131 −0.0151 −0.0000 | 0.72 | 3.138 | 11 |
| 144 | Br 41 | −0.0036 −0.0042 −0.0192 | 1.11 | 4.515 | 10 |
| 145 | Br 43 | −0.0130 0.0152 0.0000 | 0.89 | 4.060 | 12 |
| 146 | Br 43 | −0.0131 −0.0151 −0.0000 | 0.81 | 2.644 | 10 |
| 147 | Br 43 | −0.0036 −0.0042 −0.0192 | 0.28 | 2.286 | 12 |
| 148 | Ba 45 | −0.0130 0.0152 0.0000 | 0.71 | 3.832 | 10 |
| 149 | Ba 45 | −0.0131 −0.0151 −0.0000 | 0.90 | 3.721 | 10 |
| 150 | Ba 45 | −0.0036 −0.0042 −0.0192 | 0.82 | 4.526 | 12 |
| 151 | Ba 47 | −0.0130 0.0152 0.0000 | 0.59 | 3.215 | 10 |
| 152 | Ba 47 | −0.0131 −0.0151 −0.0000 | 0.93 | 4.019 | 10 |
| 153 | Ba 47 | −0.0036 −0.0042 −0.0192 | 0.47 | 2.686 | 10 |
| 154 | Ba 49 | −0.0130 0.0152 0.0000 | 0.91 | 4.097 | 11 |
| 155 | Ba 49 | −0.0131 −0.0151 −0.0000 | 0.80 | 4.368 | 10 |
| 156 | Ba 49 | −0.0036 −0.0042 −0.0192 | 0.56 | 3.560 | 11 |
| 157 | Ba 51 | −0.0130 0.0152 0.0000 | 0.91 | 4.502 | 10 |
| 158 | Ba 51 | −0.0131 −0.0151 −0.0000 | 0.70 | 4.108 | 11 |
| 159 | Ba 51 | −0.0036 −0.0042 −0.0192 | 0.64 | 3.808 | 11 |
| 160 | Ba 53 | −0.0130 0.0152 0.0000 | 0.57 | 3.923 | 11 |
| 161 | Ba 53 | −0.0131 −0.0151 −0.0000 | 0.70 | 3.203 | 11 |
| 162 | Ba 53 | −0.0036 −0.0042 −0.0192 | 0.68 | 4.056 | 12 |

## The run that the report quotes

```
DAV:   6    -0.891903720694E+03    0.18695E-03   -0.10691E-03   640   0.939E-02    0.302E-02
DAV:   7    -0.891903761354E+03   -0.40660E-04   -0.68024E-04   672   0.503E-02    0.271E-02
DAV:   8    -0.891903758848E+03    0.25051E-05   -0.12944E-04   664   0.252E-02    0.169E-02
DAV:   9    -0.891903756295E+03    0.25531E-05   -0.25479E-05   576   0.984E-03    0.919E-03
DAV:  10    -0.891903757986E+03   -0.16905E-05   -0.11759E-05   544   0.103E-02    0.285E-03
DAV:  11    -0.891903759821E+03   -0.18356E-05   -0.75435E-06   528   0.588E-03    0.274E-03
DAV:  12    -0.891903760069E+03   -0.24794E-06   -0.76028E-07   368   0.399E-03
   1 F= -.89190376E+03 E0= -.89190376E+03  d E =-.149386E-28
```

```
  FREE ENERGIE OF THE ION-ELECTRON SYSTEM (eV)
  ---------------------------------------------------
  free  energy   TOTEN  =      -891.90376007 eV

  energy  without entropy=     -891.90376007  energy(sigma->0) =     -891.90376007
 POSITION                                       TOTAL-FORCE (eV/Angst)
 -----------------------------------------------------------------------------------
      9.92819      0.25082     13.55134        -0.015508     -0.026920     -0.116780
      9.97245      8.38817     13.54288         0.000751     -0.001137     -0.001500
      6.53913      4.27133      8.40558         0.000032      0.005336     -0.003853
      6.49125     -3.87023      8.39482        -0.000181      0.005734     -0.003509
      3.06930      3.29946      6.62114        -0.002788      0.002108      0.005491
     10.06862      3.30016      6.62413        -0.003578      0.000870      0.004693
      3.47633      1.05110      3.50651        -0.001108     -0.005828      0.004933
     10.47564      1.05179      3.50950        -0.000117     -0.005041      0.005197
      8.77940     -2.69402      7.62278        -0.013495      0.003828     -0.007729
      8.82727      5.44754      7.63353        -0.013021      0.004864     -0.006897
      7.67794     -2.95436      0.98951         0.013437      0.006829      0.058774
      7.72581      5.18720      1.00026         0.003350      0.004674      0.002032
      5.38663      4.50713      6.08857         0.002848      0.007174     -0.002668
     12.38594      4.50783      6.09156         0.003319      0.007436     -0.002686
     14.69717      1.64108     14.02324         0.013137      0.006541      0.016035
      7.69785      1.64038     14.02024         0.013282      0.010070      0.023762
      9.20044     -4.74563      4.15961        -0.007490     -0.009298     -0.000794
      9.24831      3.39593      4.17036        -0.006910     -0.010114      0.000421
     11.91216     -1.26546      3.13296        -0.000088     -0.002592      0.001604
      4.91285     -1.26616      3.12996         0.001684     -0.003531      0.000677
      5.73599      2.34227      3.14763        -0.004678      0.004270     -0.000906
     12.73530      2.34296      3.15063        -0.003880      0.005503     -0.000496
     12.43277     -1.41288      9.02630         0.006290     -0.012851      0.013999
      5.43345     -1.41358      9.02330         0.004032     -0.012679      0.014694
     12.17148     -1.11404     13.07123        -0.014382     -0.002083     -0.004028
     12.21935      7.02752     13.08198        -0.014856     -0.005690     -0.010919
      8.48630     -0.57164      3.61571         0.009430     -0.009612      0.009815
      8.53417      7.56992      3.62646         0.010502     -0.007873      0.011659
      8.74778      6.02663     13.96778        -0.005816      0.012396      0.019503
      8.69991     -2.11493     13.95703        -0.004645      0.016857      0.025489
      9.35159      0.12920     10.92892         0.001050     -0.006143      0.033693
      9.39946      8.27076     10.93967        -0.002446     -0.006146      0.002562
     11.12522      2.65507     13.04520         0.006007     -0.009504     -0.005555
      4.12590      2.65438     13.04221         0.005607     -0.012823     -0.010761
     10.73301      0.79610      6.17127        -0.000921     -0.005391     -0.004444
      3.73370      0.79540      6.16828        -0.001011     -0.005128     -0.004261
      7.23030      4.15471     10.92718         0.001687     -0.003744      0.004225
     14.22962      4.15541     10.93017         0.000644     -0.005288      0.004118
      2.96525      1.29227      0.92691        -0.002604      0.004295     -0.001021
      9.96457      1.29297      0.92991        -0.003588      0.002740     -0.000940
      4.24868      2.91307      9.08079         0.001930      0.003125      0.008172
     11.24799      2.91377      9.08379         0.002697      0.004429      0.008875
      7.68847      1.95211      7.82635         0.014086      0.007082     -0.015138
     14.68779      1.95281      7.82934         0.014692      0.005930     -0.014176
      6.83119      0.25470      0.92215         0.001123      0.018577     -0.005510
     13.83050      0.25540      0.92515         0.002983      0.006601     -0.008907
      3.92938      4.35116      1.26145         0.010793      0.002916     -0.007002
      3.88151     -3.79040      1.25070        -0.003775      0.003302     -0.006140
     13.26306      1.08221     11.01286        -0.004189     -0.007740     -0.007566
      6.26374      1.08151     11.00986         0.010323     -0.009157     -0.009299
     10.26485     -2.93659     11.12220        -0.007843      0.009422     -0.002671
     10.31272      5.20497     11.13295        -0.004815     -0.004232     -0.006132
      6.61587      7.54889      6.01777        -0.006241      0.008424     -0.004858
      6.56800     -0.59267      6.00702        -0.005740      0.009210     -0.003277
 -----------------------------------------------------------------------------------
    total drift:                                0.001117     -0.000259     -0.003168
```

## Frequencies at the wave vectors that the supercell holds, in THz

(0.500, 0.500, 0.000): 0.74 0.77 0.88 0.96 1.00 1.10 1.12 1.16 1.23 1.31 1.38 1.44 1.54 1.55 1.67 1.80 1.82 1.88 1.92 1.96 2.03 2.09 2.21 2.30 2.30 2.33 2.38 2.44 2.53 2.56 2.58 2.62 2.64 2.75 2.80 2.82 2.83 2.85 2.91 2.97 3.00 3.04 3.13 3.16 3.20 3.24 3.29 3.36 3.39 3.42 3.48 3.53 3.55 3.60 3.64 3.67 3.79 3.82 3.85 3.92 3.98 4.02 4.14 4.17 4.25 4.35 4.37 4.59 4.94 5.40 5.71 6.37 6.48 6.87 7.06 7.38 7.67 8.10 8.20 8.49 8.59

Further known sources of error: the phonons' missing dipole–dipole term.
